# Thermal conductivity of the lattice: Ga2Sb5F21, polymorph S6

The nominal charges in Ga2Sb5F21 are Ga +3, Sb +3 and F -1.

Thermal conductivity of the lattice of polymorph S6, from three-phonon and isotope scattering in the learned potential (phono3py, relaxation times, with the terms between branches)
| T (K) | Mean over directions (W/(m K)) | Share from coherence between branches |
| --- | --- | --- |
| 100 | 0.851 | 34% |
| 200 | 0.799 | 64% |
| 300 | 0.821 | 76% |
| 600 | 0.848 | 88% |
| 900 | 0.857 | 92% |

At 300 K, in W/(m K)
| Mean | Error bar | Along a | Along b | Along c | Mean with 30 nm grains |
| --- | --- | --- | --- | --- | --- |
| 0.82 | ±0.12 | 0.917 | 0.648 | 0.880 | 0.786 |

Sources of the error bar of S6, added in quadrature
| Source | Arithmetic | Change (W/(m K)) |
| --- | --- | --- |
| Mesh, carried on to an endless one | (0.821 − 0.767)/(∛(80/27) − 1) | 0.124 |
| Range of the constants | 0.763 − 0.767 | −0.004 |

Diffusivity κ/C and effusivity √(κC) of S6, from the mean conductivity and the harmonic heat capacity
| T (K) | κ (W/(m K)) | C (MJ/(m³ K)) | Diffusivity (mm²/s) | Effusivity (W √s/(m² K)) |
| --- | --- | --- | --- | --- |
| 100 | 0.851 | 1.29 | 0.658 | 1050 |
| 300 | 0.821 | 2.40 | 0.342 | 1400 |
| 600 | 0.848 | 2.71 | 0.313 | 1520 |

The modes of S6 at 300 K, with medians weighted by the heat carried as particles
| Median frequency (THz) | Speed (km/s) | Lifetime (ps) | Mean free path (nm) |
| --- | --- | --- | --- |
| 0.8 | 1.77 | 2.7 | 5.1 |

Anharmonicity of S6
| T (K) | Width ÷ frequency, capped at 100%, mean by heat capacity | Heat capacity in overdamped modes | Anharmonic share of the rms force |
| --- | --- | --- | --- |
| 100 | 2.1% | 0.0% | 21% |
| 300 | 5.9% | 0.0% | 31% |
| 600 | 11.4% | 0.0% | 43% |

Limits and warnings
The bar is the mean's alone, and covers the mesh and the range of the third-order constants, but those constants weren't tested against DFT for S6. It doesn't cover the harmonic supercell's size, four-phonon scattering, the shift of frequencies with temperature or defects, which may matter more.
With the force constants interpolated between the supercell's own wave vectors, S6 has imaginary modes down to 0.29i THz, which are left out of any sum that meets them. At q = (−1/21, 2/21, 2/21) in the conventional cell's reciprocal axes, interpolation gives 0.29i THz, and a supercell that holds that wave vector gives 0.20 THz. So that mode is an artefact of the interpolation.
In S6 43% of the rms force at 600 K isn't harmonic, so its values at that temperature and above are rough.
No separate long-range electric term is added to the phonons, so the splitting of longitudinal from transverse optical modes is missing at Γ and rough near it.
The values are for a perfect crystal, and assume that the phase survives at each temperature.

Wall time and hardware
The test of anharmonicity, the third-order constants and phono3py's three runs, in the learned potential, for S6 (56 atoms in the cell): 1,682 s on one H100 and 20 CPU cores, both shared with up to five other calculations.






Further known sources of error: the Lorentzian lines, which overstate the terms between branches.